# Thermal conductivity of the lattice: Os5Pd3, polymorph S7

Os5Pd3 is treated as an alloy, with no charges.

Thermal conductivity of the lattice of polymorph S7, from three-phonon and isotope scattering in the learned potential (phono3py, relaxation times, with the terms between branches)
| T (K) | Mean over directions (W/(m K)) | Share from coherence between branches |
| --- | --- | --- |
| 100 | 37.1 | 0% |
| 200 | 23.3 | 1% |
| 300 | 17.0 | 2% |
| 600 | 9.52 | 4% |
| 900 | 6.71 | 7% |

At 300 K, in W/(m K)
| Mean | Error bar | Along a | Along b | Along c | Mean with 30 nm grains |
| --- | --- | --- | --- | --- | --- |
| 17 | ±4 | 23.0 | 23.0 | 5.09 | 9.02 |

Sources of the error bar of S7, added in quadrature
| Source | Arithmetic | Change (W/(m K)) |
| --- | --- | --- |
| Mesh | 17.092 − 17.025 | 0.067 |
| Range of the constants | 20.619 − 17.092 | 3.527 |

Diffusivity κ/C and effusivity √(κC) of S7, from the mean conductivity and the harmonic heat capacity
| T (K) | κ (W/(m K)) | C (MJ/(m³ K)) | Diffusivity (mm²/s) | Effusivity (W √s/(m² K)) |
| --- | --- | --- | --- | --- |
| 100 | 37.1 | 1.89 | 19.6 | 8370 |
| 300 | 17.0 | 2.76 | 6.17 | 6850 |
| 600 | 9.52 | 2.87 | 3.32 | 5230 |

The modes of S7 at 300 K, with medians weighted by the heat carried as particles
| Median frequency (THz) | Speed (km/s) | Lifetime (ps) | Mean free path (nm) |
| --- | --- | --- | --- |
| 4.2 | 1.54 | 17 | 29 |

Anharmonicity of S7
| T (K) | Width ÷ frequency, capped at 100%, mean by heat capacity | Heat capacity in overdamped modes | Anharmonic share of the rms force |
| --- | --- | --- | --- |
| 100 | 0.1% | 0.0% | 9% |
| 300 | 0.4% | 0.0% | 14% |
| 600 | 0.9% | 0.0% | 20% |

Limits and warnings
The bar is the mean's alone, and covers the mesh and the range of the third-order constants, but those constants weren't tested against DFT for S7. It doesn't cover the harmonic supercell's size, four-phonon scattering, the shift of frequencies with temperature or defects, which may matter more.
In S7 a shorter range for the third-order constants changes the value by 21%, so it isn't converged in that range.
This is the lattice's part alone. If it is a metal, as in the DFT that relaxed it, the electrons carry heat too and scatter the phonons, and both are left out.
The values are for a perfect crystal, and assume that the phase survives at each temperature.

Wall time and hardware
The test of anharmonicity, the third-order constants and phono3py's three runs, in the learned potential, for S7 (16 atoms in the cell): 1,091 s on one H100 and 20 CPU cores, both shared with up to five other calculations.


The mesh misses the longest sound waves, which its part of the bar doesn't cover. In other structures that left the conductivity
  too low as a rule, most of all when cold.